# A search for the first reaction for S1: Ba4SnW3O14

Its self-consistent runs, the preliminary ones and those for corrections included. Energies and band edges depend on the cutoff and k-points, and different programs and functionals share no zero
| Program | Functional | Cutoff (eV) | Cell | Å³/atom | k-points | Energy (eV) | Pressure (GPa) | Largest force (eV/Å) |
| --- | --- | --- | --- | --- | --- | --- | --- | --- |
| VASP | r2scan+rvv10 (spin) | 500 | Ba1Sn1O3 | 14.081 | 10 | −81.70146 |  | 0.0000 |
| VASP | r2scan+rvv10 | 600 | Ba1Sn1O3 | 13.992 | 8 | −81.70229 | 0.021 | 0.0000 |
| VASP | r2scan+rvv10 | 600 | Ba1Sn1O3 | 13.992 | 20 | −81.71220 | 0.075 | 0.0000 |
| VASP | r2scan+rvv10 (spin) | 500 | Ba6W4O18 | 14.838 | 6 | −563.83253 |  | 0.0820 |
| VASP | r2scan+rvv10 | 600 | Ba6W4O18 | 14.630 | 6 | −563.89474 | −0.031 | 0.0174 |
| VASP | r2scan+rvv10 | 600 | Ba6W4O18 | 14.630 | 12 | −563.89476 | −0.027 | 0.0175 |
| VASP | r2scan+rvv10 (spin) | 500 | Ba2W2O8 | 16.883 | 8 | −241.88504 |  | 0.1497 |
| VASP | r2scan+rvv10 | 600 | Ba2W2O8 | 16.572 | 5 | −241.91965 | −0.151 | 0.0100 |
| VASP | r2scan+rvv10 | 600 | Ba2W2O8 | 16.572 | 24 | −241.92040 | −0.120 | 0.0096 |
| VASP | r2scan+rvv10 | 600 | C1O2 | 650.000 | 1 | −25.19194 | −0.000 | 0.0065 |
| VASP | r2scan+rvv10 | 600 | C1O2 | 650.000 | 1 | −25.19194 | −0.000 | 0.0066 |
| VASP | r2scan+rvv10 (spin) | 500 | C4O8 | 17.268 | 4 | −101.83379 |  | 0.3835 |
| VASP | r2scan+rvv10 | 600 | C4O8 | 13.412 | 4 | −102.13508 | −0.073 | 0.0234 |
| VASP | r2scan+rvv10 | 600 | C4O8 | 13.446 | 4 | −102.13466 | −0.009 | 0.0006 |
| VASP | r2scan+rvv10 | 600 | C4O8 | 13.446 | 15 | −102.13500 | −0.185 | 0.0004 |
| VASP | r2scan+rvv10 (spin) | 500 | C4O8 | 14.733 | 6 | −102.00402 |  | 0.3249 |
| VASP | r2scan+rvv10 | 600 | C4O8 | 13.441 | 4 | −102.13432 | −0.039 | 0.0099 |
| VASP | r2scan+rvv10 | 600 | C4O8 | 13.441 | 15 | −102.13514 | −0.208 | 0.0097 |
| VASP | r2scan+rvv10 (spin) | 500 | C2O4 | 14.759 | 18 | −50.96311 |  | 0.3321 |
| VASP | r2scan+rvv10 | 600 | C2O4 | 13.429 | 15 | −51.01568 | −0.078 | 0.0307 |
| VASP | r2scan+rvv10 | 600 | C2O4 | 13.429 | 60 | −51.01582 | −0.232 | 0.0301 |
| VASP | r2scan+rvv10 (spin) | 500 | Sn2O4 | 12.091 | 15 | −83.33456 |  | 0.0493 |
| VASP | r2scan+rvv10 | 600 | Sn2O4 | 12.034 | 12 | −83.33603 | −0.226 | 0.0032 |
| VASP | r2scan+rvv10 | 600 | Sn2O4 | 12.034 | 42 | −83.34061 | −0.148 | 0.0051 |
| VASP | r2scan+rvv10 (spin) | 500 | Ba4C4O12 | 15.212 | 8 | −267.80376 |  | 0.1223 |
| VASP | r2scan+rvv10 | 600 | Ba4C4O12 | 14.936 | 6 | −267.88063 | 0.029 | 0.0149 |
| VASP | r2scan+rvv10 | 600 | Ba4C4O12 | 14.936 | 20 | −267.88133 | −0.065 | 0.0159 |
| VASP | r2scan+rvv10 (spin) | 500 | Sn12O24 | 12.013 | 6 | −499.65001 |  | 0.0407 |
| VASP | r2scan+rvv10 | 600 | Sn12O24 | 11.934 | 6 | −499.66321 | 0.078 | 0.0116 |
| VASP | r2scan+rvv10 | 600 | Sn12O24 | 11.934 | 18 | −499.67825 | 0.017 | 0.0098 |
| VASP | r2scan+rvv10 (spin) | 500 | Ba2W2O8 | 16.811 | 14 | −241.83627 |  | 0.5511 |
| VASP | r2scan+rvv10 | 600 | Ba2W2O8 | 16.542 | 8 | −241.91957 | −0.037 | 0.0166 |
| VASP | r2scan+rvv10 | 600 | Ba2W2O8 | 16.542 | 40 | −241.92045 | −0.040 | 0.0167 |
